# A search for the first reaction for S7: SrSn3PbTe9

Its self-consistent runs, the preliminary ones and those for corrections included. Energies and band edges depend on the cutoff and k-points, and different programs and functionals share no zero
| Program | Functional | Cutoff (eV) | Cell | Å³/atom | k-points | Energy (eV) | Pressure (GPa) | Largest force (eV/Å) |
| --- | --- | --- | --- | --- | --- | --- | --- | --- |
| VASP | r2scan+rvv10 (spin) | 500 | Sn3Te4 | 33.362 | 5 | −175.69430 |  | 0.2524 |
| VASP | r2scan+rvv10 | 600 | Sn3Te4 | 31.983 | 8 | −175.70281 | −0.030 | 0.0099 |
| VASP | r2scan+rvv10 | 600 | Sn3Te4 | 31.983 | 30 | −175.67772 | 0.106 | 0.1061 |
| VASP | r2scan+rvv10 (spin) | 500 | Sr1Te1 | 37.792 | 8 | −48.85987 |  | 0.0000 |
| VASP | r2scan+rvv10 | 600 | Sr1Te1 | 37.225 | 8 | −48.86227 | −0.003 | 0.0000 |
| VASP | r2scan+rvv10 | 600 | Sr1Te1 | 37.225 | 20 | −48.87360 | −0.071 | 0.0000 |
| VASP | r2scan+rvv10 (spin) | 500 | Sn1Te5Pb4 | 34.786 | 4 | −377.39932 |  | 0.1101 |
| VASP | r2scan+rvv10 | 600 | Sn1Te5Pb4 | 33.585 | 4 | −377.48116 | −0.010 | 0.0070 |
| VASP | r2scan+rvv10 | 600 | Sn1Te5Pb4 | 33.585 | 14 | −377.29503 | 0.330 | 0.0281 |
| VASP | r2scan+rvv10 (spin) | 500 | F4 | 16.223 | 26 | −11.47967 |  | 0.2208 |
| VASP | r2scan+rvv10 | 600 | F4 | 12.838 | 18 | −11.53377 | −0.118 | 0.0324 |
| VASP | r2scan+rvv10 | 600 | F4 | 12.972 | 21 | −11.53539 | −0.005 | 0.0042 |
| VASP | r2scan+rvv10 | 600 | F4 | 12.972 | 105 | −11.53543 | −0.075 | 0.0054 |
| VASP | r2scan+rvv10 (spin) | 500 | Mg2F4 | 10.788 | 20 | −42.61829 |  | 0.0567 |
| VASP | r2scan+rvv10 | 600 | Mg2F4 | 10.663 | 16 | −42.62235 | −0.072 | 0.0026 |
| VASP | r2scan+rvv10 | 600 | Mg2F4 | 10.663 | 63 | −42.62247 | −0.070 | 0.0030 |
| VASP | r2scan+rvv10 (spin) | 500 | Mg2F4 | 10.794 | 15 | −42.63151 |  | 0.0286 |
| VASP | r2scan+rvv10 | 600 | Mg2F4 | 10.663 | 12 | −42.62252 | −0.068 | 0.0003 |
| VASP | r2scan+rvv10 | 600 | Mg2F4 | 10.663 | 42 | −42.62253 | −0.066 | 0.0005 |
| VASP | r2scan+rvv10 (spin) | 500 | Mg4F8 | 10.657 | 12 | −85.18951 |  | 0.0199 |
| VASP | r2scan+rvv10 | 600 | Mg4F8 | 10.514 | 12 | −85.16950 | −0.092 | 0.0021 |
| VASP | r2scan+rvv10 | 600 | Mg4F8 | 10.514 | 39 | −85.16970 | −0.090 | 0.0026 |
| VASP | r2scan+rvv10 (spin) | 500 | Mg4Te8 | 29.348 | 4 | −226.62996 |  | 0.0087 |
| VASP | r2scan+rvv10 | 600 | Mg4Te8 | 29.158 | 4 | −226.63721 | −0.006 | 0.0001 |
| VASP | r2scan+rvv10 | 600 | Mg4Te8 | 29.158 | 8 | −226.63963 | −0.007 | 0.0026 |
| VASP | r2scan+rvv10 (spin) | 500 | Sr1Mg2F6 | 13.590 | 13 | −80.40781 |  | 0.0866 |
| VASP | r2scan+rvv10 | 600 | Sr1Mg2F6 | 13.398 | 7 | −80.38274 | −0.021 | 0.0025 |
| VASP | r2scan+rvv10 | 600 | Sr1Mg2F6 | 13.398 | 34 | −80.38286 | 0.011 | 0.0033 |
| VASP | r2scan+rvv10 (spin) | 500 | Sn7Te10 | 32.587 | 5 | −426.62160 |  | 0.2910 |
| VASP | r2scan+rvv10 | 600 | Sn7Te10 | 31.490 | 5 | −426.76500 | −0.048 | 0.0054 |
| VASP | r2scan+rvv10 | 600 | Sn7Te10 | 31.490 | 14 | −426.65153 | 0.007 | 0.1332 |
| VASP | r2scan+rvv10 | 600 | Sn7Te10 | 31.928 | 14 | −426.73567 | 0.035 | 0.0258 |
| VASP | r2scan+rvv10 (spin) | 500 | Te1Pb1 | 34.995 | 8 | −81.78217 |  | 0.0000 |
| VASP | r2scan+rvv10 | 600 | Te1Pb1 | 34.299 | 8 | −81.78840 | 0.060 | 0.0000 |
| VASP | r2scan+rvv10 | 600 | Te1Pb1 | 34.299 | 20 | −81.79851 | 0.003 | 0.0000 |
| VASP | r2scan+rvv10 (spin) | 500 | Sn4Te5 | 32.768 | 5 | −225.82507 |  | 0.0336 |
| VASP | r2scan+rvv10 | 600 | Sn4Te5 | 31.645 | 7 | −225.88027 | −0.003 | 0.0046 |
| VASP | r2scan+rvv10 | 600 | Sn4Te5 | 31.645 | 27 | −225.80692 | 0.174 | 0.1359 |
